# A comparison of methods: Ra2HoIn2I13 (part 2 of 2)

The nominal charges in Ra2HoIn2I13 are Ra +2, Ho +3, In +3 and I -1.

VASP's OUTCAR for polymorph S15, relaxed in r2SCAN+rVV10
  FREE ENERGIE OF THE ION-ELECTRON SYSTEM (eV)
  ---------------------------------------------------
  free  energy   TOTEN  =     -1633.47334212 eV
  energy  without entropy=    -1633.47334212  energy(sigma->0) =    -1633.47334212
  in kB      -1.07720    -0.41719    -0.06186     0.25651    -0.05311    -0.13056
  external pressure =       -0.52 kB  Pullay stress =        0.00 kB
 VOLUME and BASIS-vectors are now :
 -----------------------------------------------------------------------------
  energy-cutoff  :      600.00
  volume of cell :     2583.53
      direct lattice vectors                 reciprocal lattice vectors
    11.222440000 -0.000000000 -0.000000000     0.089107182 -0.020135019  0.002271237
     3.131734000 13.859435000  0.000000000     0.000000000  0.072153013 -0.008940354
     0.041692000  2.058165000 16.610394000    -0.000000000 -0.000000000  0.060203268
  length of vectors
    11.222440000 14.208859784 16.737472038     0.091381986  0.072704795  0.060203268

VASP's OUTCAR for polymorph S103, relaxed in r2SCAN+D3(BJ)
  FREE ENERGIE OF THE ION-ELECTRON SYSTEM (eV)
  ---------------------------------------------------
  free  energy   TOTEN  =      -551.91324386 eV
  energy  without entropy=     -551.91324386  energy(sigma->0) =     -551.91324386
 Edisp (eV)   -2.23546
  in kB      -0.92917    -0.67236    -0.45177     0.21732    -0.15064    -0.16394
  external pressure =       -0.68 kB  Pullay stress =        0.00 kB
 VOLUME and BASIS-vectors are now :
 -----------------------------------------------------------------------------
  energy-cutoff  :      600.00
  volume of cell :      850.38
      direct lattice vectors                 reciprocal lattice vectors
     8.925574530 -0.023342164  0.012661057     0.112096725  0.029290175  0.012323306
    -2.389433282  9.140262799  0.010366138     0.000232944  0.109424389  0.037519698
    -0.212179643 -3.574114643 10.425050122    -0.000136371 -0.000144378  0.095870526
  length of vectors
     8.925614032  9.447428375 11.022748556     0.116513750  0.115678342  0.095870732

VASP's OUTCAR for polymorph S103, relaxed in r2SCAN+D4
  FREE ENERGIE OF THE ION-ELECTRON SYSTEM (eV)
  ---------------------------------------------------
  free  energy   TOTEN  =      -551.43715652 eV
  energy  without entropy=     -551.43715652  energy(sigma->0) =     -551.43715652
  Edisp (eV):   -1.73734
  in kB      -0.49577    -0.35151    -0.42175    -0.02334    -0.00299     0.03325
  external pressure =       -0.42 kB  Pullay stress =        0.00 kB
 VOLUME and BASIS-vectors are now :
 -----------------------------------------------------------------------------
  energy-cutoff  :      600.00
  volume of cell :      859.76
      direct lattice vectors                 reciprocal lattice vectors
     8.986663381 -0.034883600 -0.012440303     0.111407686  0.029428472  0.012604388
    -2.417508863  9.146409680  0.013027767     0.000476487  0.109405152  0.037425437
    -0.238678934 -3.579584635 10.467178420     0.000131816 -0.000101193  0.095505130
  length of vectors
     8.986739695  9.460514197 11.064909302     0.115916255  0.115630349  0.095505274

VASP's OUTCAR for polymorph S103, relaxed in r2SCAN+rVV10
  FREE ENERGIE OF THE ION-ELECTRON SYSTEM (eV)
  ---------------------------------------------------
  free  energy   TOTEN  =      -544.58884898 eV
  energy  without entropy=     -544.58884898  energy(sigma->0) =     -544.58884898
  in kB      -0.65689    -0.52751    -0.49881     0.10998     0.07619     0.03349
  external pressure =       -0.56 kB  Pullay stress =        0.00 kB
 VOLUME and BASIS-vectors are now :
 -----------------------------------------------------------------------------
  energy-cutoff  :      600.00
  volume of cell :      837.77
      direct lattice vectors                 reciprocal lattice vectors
     8.836104553  0.125749974  0.251088543     0.112294341  0.030845659  0.015439274
    -2.468371184  9.069914682 -0.167325249    -0.002606692  0.110219180  0.036532718
    -0.481572502 -3.470588585 10.436401573    -0.002743473  0.001025014  0.096032738
  length of vectors
     8.840565716  9.401287485 11.008877100     0.117472741  0.116145177  0.096077386

VASP's OUTCAR for HoI3, relaxed in r2SCAN+D3(BJ)
  FREE ENERGIE OF THE ION-ELECTRON SYSTEM (eV)
  ---------------------------------------------------
  free  energy   TOTEN  =      -227.23634105 eV
  energy  without entropy=     -227.23634105  energy(sigma->0) =     -227.23634105
 Edisp (eV)   -1.11001
  in kB      -0.17249    -0.17249    -0.25031    -0.00000     0.00000    -0.00000
  external pressure =       -0.20 kB  Pullay stress =        0.00 kB
 VOLUME and BASIS-vectors are now :
 -----------------------------------------------------------------------------
  energy-cutoff  :      600.00
  volume of cell :      338.15
      direct lattice vectors                 reciprocal lattice vectors
    -7.479357987  0.000000000 -0.000000000    -0.133701315 -0.077192490  0.095511529
     3.739678993 -6.477314020  0.000000000    -0.000000000 -0.154384981  0.047755764
     3.739678993  2.159104673  6.979960189    -0.000000000  0.000000000  0.143267293
  length of vectors
     7.479357987  7.479357987  8.207726616     0.181541109  0.161602399  0.143267293

VASP's OUTCAR for HoI3, relaxed in r2SCAN+D4
  FREE ENERGIE OF THE ION-ELECTRON SYSTEM (eV)
  ---------------------------------------------------
  free  energy   TOTEN  =      -226.94211108 eV
  energy  without entropy=     -226.94211108  energy(sigma->0) =     -226.94211108
  Edisp (eV):   -0.79969
  in kB      -0.22043    -0.22043    -0.21033    -0.00000     0.00000    -0.00000
  external pressure =       -0.22 kB  Pullay stress =        0.00 kB
 VOLUME and BASIS-vectors are now :
 -----------------------------------------------------------------------------
  energy-cutoff  :      600.00
  volume of cell :      343.93
      direct lattice vectors                 reciprocal lattice vectors
    -7.513359398  0.000000000 -0.000000000    -0.133096255 -0.076843159  0.094763288
     3.756679699 -6.506760106  0.000000000    -0.000000000 -0.153686318  0.047381644
     3.756679699  2.168920035  7.035073161    -0.000000000  0.000000000  0.142144933
  length of vectors
     7.513359398  7.513359398  8.264932598     0.180553496  0.160824452  0.142144933

VASP's OUTCAR for HoI3, relaxed in r2SCAN+rVV10
  FREE ENERGIE OF THE ION-ELECTRON SYSTEM (eV)
  ---------------------------------------------------
  free  energy   TOTEN  =      -224.18321999 eV
  energy  without entropy=     -224.18321999  energy(sigma->0) =     -224.18321999
  in kB      -0.30597    -0.34591    -0.25943    -0.00444    -0.00533    -0.02892
  external pressure =       -0.30 kB  Pullay stress =        0.00 kB
 VOLUME and BASIS-vectors are now :
 -----------------------------------------------------------------------------
  energy-cutoff  :      600.00
  volume of cell :      335.18
      direct lattice vectors                 reciprocal lattice vectors
     7.465294422  0.011852917  0.012055348     0.134230436 -0.077377252 -0.095607280
     3.723197810  6.471411605 -0.010183109    -0.000322606  0.154786277  0.047586915
     3.725998518 -2.130635052  6.955590552    -0.000233119  0.000360719  0.144004618
  length of vectors
     7.465313565  7.466021283  8.173304754     0.182059883  0.161936438  0.144005259

VASP's OUTCAR for InI3, relaxed in r2SCAN+D3(BJ)
  FREE ENERGIE OF THE ION-ELECTRON SYSTEM (eV)
  ---------------------------------------------------
  free  energy   TOTEN  =      -198.65632015 eV
  energy  without entropy=     -198.65632015  energy(sigma->0) =     -198.65632015
 Edisp (eV)   -1.12202
  in kB      -0.39957    -0.40481    -0.38806     0.00000     0.00000    -0.00822
  external pressure =       -0.40 kB  Pullay stress =        0.00 kB
 VOLUME and BASIS-vectors are now :
 -----------------------------------------------------------------------------
  energy-cutoff  :      600.00
  volume of cell :      318.84
      direct lattice vectors                 reciprocal lattice vectors
    -7.285011541  0.000000000 -0.005179900    -0.137234915 -0.079249828 -0.046731383
    -3.642505771  6.309161961 -0.002589950     0.000000000  0.158499656 -0.000000000
     2.361619812 -0.000000000 -6.935311372     0.000102499  0.000000000 -0.144154730
  length of vectors
     7.285013383  7.285147881  7.326376455     0.165220396  0.158499656  0.144154766

VASP's OUTCAR for InI3, relaxed in r2SCAN+D4
  FREE ENERGIE OF THE ION-ELECTRON SYSTEM (eV)
  ---------------------------------------------------
  free  energy   TOTEN  =      -198.43965062 eV
  energy  without entropy=     -198.43965062  energy(sigma->0) =     -198.43965062
  Edisp (eV):   -0.89328
  in kB      -0.41413    -0.42579    -0.38834     0.00000     0.00000    -0.00288
  external pressure =       -0.41 kB  Pullay stress =        0.00 kB
 VOLUME and BASIS-vectors are now :
 -----------------------------------------------------------------------------
  energy-cutoff  :      600.00
  volume of cell :      322.71
      direct lattice vectors                 reciprocal lattice vectors
    -7.306150544  0.000000000 -0.006601990    -0.136829052 -0.079038664 -0.046402184
    -3.653075272  6.326017850 -0.003300995     0.000000000  0.158077328 -0.000000000
     2.367135748 -0.000000000 -6.980122802     0.000129417  0.000000000 -0.143220067
  length of vectors
     7.306153527  7.305030573  7.370579758     0.164688987  0.158077328  0.143220125

VASP's OUTCAR for InI3, relaxed in r2SCAN+rVV10
  FREE ENERGIE OF THE ION-ELECTRON SYSTEM (eV)
  ---------------------------------------------------
  free  energy   TOTEN  =      -195.42836094 eV
  energy  without entropy=     -195.42836094  energy(sigma->0) =     -195.42836094
  in kB      -0.46086    -0.58659    -0.52604    -0.00000     0.00000     0.05505
  external pressure =       -0.52 kB  Pullay stress =        0.00 kB
 VOLUME and BASIS-vectors are now :
 -----------------------------------------------------------------------------
  energy-cutoff  :      600.00
  volume of cell :      316.34
      direct lattice vectors                 reciprocal lattice vectors
    -7.269478424 -0.000000000  0.004967113    -0.137593525 -0.079355274 -0.046941452
    -3.634739212  6.300778456  0.002483556     0.000000000  0.158710548  0.000000000
     2.356775739  0.000000000 -6.908117836    -0.000098933 -0.000000000 -0.144790982
  length of vectors
     7.269480121  7.274004706  7.299074183     0.165628312  0.158710548  0.144791016

VASP's OUTCAR for RaI2, relaxed in r2SCAN+D3(BJ)
  FREE ENERGIE OF THE ION-ELECTRON SYSTEM (eV)
  ---------------------------------------------------
  free  energy   TOTEN  =      -480.69292576 eV
  energy  without entropy=     -480.69292576  energy(sigma->0) =     -480.69292576
 Edisp (eV)   -1.67622
  in kB      -0.24265    -0.36406    -0.91533     0.00000     0.00000     0.01687
  external pressure =       -0.51 kB  Pullay stress =        0.00 kB
 VOLUME and BASIS-vectors are now :
 -----------------------------------------------------------------------------
  energy-cutoff  :      600.00
  volume of cell :      538.37
      direct lattice vectors                 reciprocal lattice vectors
     0.000000000 -5.423603298  0.000000000     0.000000000 -0.184379267 -0.000000000
    -9.055680880 -0.000000000 -0.009124452    -0.110427924  0.000000000  0.000004857
    -0.000482134  0.000000000-10.961563547     0.000091921  0.000000000 -0.091227865
  length of vectors
     5.423603298  9.055685477 10.961563558     0.184379267  0.110427925  0.091227912

VASP's OUTCAR for RaI2, relaxed in r2SCAN+D4
  FREE ENERGIE OF THE ION-ELECTRON SYSTEM (eV)
  ---------------------------------------------------
  free  energy   TOTEN  =      -480.31846126 eV
  energy  without entropy=     -480.31846126  energy(sigma->0) =     -480.31846126
  Edisp (eV):   -1.29907
  in kB      -0.14338     0.37566     1.05110     0.00000     0.00000    -0.52103
  external pressure =        0.43 kB  Pullay stress =        0.00 kB
 VOLUME and BASIS-vectors are now :
 -----------------------------------------------------------------------------
  energy-cutoff  :      600.00
  volume of cell :      540.13
      direct lattice vectors                 reciprocal lattice vectors
    -0.000000000 -5.433691803  0.000000000     0.000000000 -0.184036938 -0.000000000
    -9.092959295 -0.000000000 -0.016241345    -0.109975361  0.000000000  0.000091013
    -0.009047044  0.000000000-10.932035576     0.000163387 -0.000000000 -0.091474408
  length of vectors
     5.433691803  9.092973800 10.932039320     0.184036938  0.109975398  0.091474554

VASP's OUTCAR for RaI2, relaxed in r2SCAN+rVV10
  FREE ENERGIE OF THE ION-ELECTRON SYSTEM (eV)
  ---------------------------------------------------
  free  energy   TOTEN  =      -475.74395550 eV
  energy  without entropy=     -475.74395550  energy(sigma->0) =     -475.74395550
  in kB      -0.39962    -0.44048    -0.34835    -0.01041     0.12376    -0.01772
  external pressure =       -0.40 kB  Pullay stress =        0.00 kB
 VOLUME and BASIS-vectors are now :
 -----------------------------------------------------------------------------
  energy-cutoff  :      600.00
  volume of cell :      534.71
      direct lattice vectors                 reciprocal lattice vectors
     5.406630302  0.003054179  0.003925723     0.184957956  0.000071011  0.000125758
    -0.003469525  9.042361481 -0.003138644    -0.000062522  0.110590580  0.000068155
    -0.007434010 -0.006744693 10.937341793    -0.000066405  0.000031710  0.091429868
  length of vectors
     5.406632590  9.042362691 10.937346399     0.184958012  0.110590618  0.091429898

VASP's OUTCAR for In2I6 gas, relaxed in r2SCAN+D3(BJ)
  FREE ENERGIE OF THE ION-ELECTRON SYSTEM (eV)
  ---------------------------------------------------
  free  energy   TOTEN  =      -197.20339126 eV
  energy  without entropy=     -197.20339126  energy(sigma->0) =     -197.20339126
 Edisp (eV)   -0.21827
  in kB      -0.05040    -0.06597    -0.06085     0.00988     0.00082     0.00190
  external pressure =       -0.06 kB  Pullay stress =        0.00 kB
 VOLUME and BASIS-vectors are now :
 -----------------------------------------------------------------------------
  energy-cutoff  :      600.00
  volume of cell :     4504.04
      direct lattice vectors                 reciprocal lattice vectors
    14.928010000  0.000000000  0.000000000     0.066988165 -0.000000000 -0.000000000
     0.000000000 16.292160000 -0.000000000    -0.000000000  0.061379216  0.000000000
     0.000000000 -0.000000000 18.519170000    -0.000000000  0.000000000  0.053998100
  length of vectors
    14.928010000 16.292160000 18.519170000     0.066988165  0.061379216  0.053998100

VASP's OUTCAR for In2I6 gas, relaxed in r2SCAN+D4
  FREE ENERGIE OF THE ION-ELECTRON SYSTEM (eV)
  ---------------------------------------------------
  free  energy   TOTEN  =      -197.16101889 eV
  energy  without entropy=     -197.16101889  energy(sigma->0) =     -197.16101889
  Edisp (eV):   -0.17605
  in kB      -0.04123    -0.05210    -0.04686     0.00692     0.00021     0.00115
  external pressure =       -0.05 kB  Pullay stress =        0.00 kB
 VOLUME and BASIS-vectors are now :
 -----------------------------------------------------------------------------
  energy-cutoff  :      600.00
  volume of cell :     4504.04
      direct lattice vectors                 reciprocal lattice vectors
    14.928010000  0.000000000  0.000000000     0.066988165 -0.000000000 -0.000000000
     0.000000000 16.292160000 -0.000000000    -0.000000000  0.061379216  0.000000000
     0.000000000 -0.000000000 18.519170000    -0.000000000  0.000000000  0.053998100
  length of vectors
    14.928010000 16.292160000 18.519170000     0.066988165  0.061379216  0.053998100

VASP's OUTCAR for In2I6 gas, relaxed in r2SCAN+rVV10
  FREE ENERGIE OF THE ION-ELECTRON SYSTEM (eV)
  ---------------------------------------------------
  free  energy   TOTEN  =      -193.87201616 eV
  energy  without entropy=     -193.87201616  energy(sigma->0) =     -193.87201616
  in kB      -0.03803    -0.03594    -0.02637     0.00177    -0.00133     0.00080
  external pressure =       -0.03 kB  Pullay stress =        0.00 kB
 VOLUME and BASIS-vectors are now :
 -----------------------------------------------------------------------------
  energy-cutoff  :      600.00
  volume of cell :     4504.04
      direct lattice vectors                 reciprocal lattice vectors
    14.928010000  0.000000000  0.000000000     0.066988165 -0.000000000 -0.000000000
     0.000000000 16.292160000 -0.000000000    -0.000000000  0.061379216  0.000000000
     0.000000000 -0.000000000 18.519170000    -0.000000000  0.000000000  0.053998100
  length of vectors
    14.928010000 16.292160000 18.519170000     0.066988165  0.061379216  0.053998100

VASP's OUTCAR for Ho2I5, relaxed in r2SCAN+D3(BJ)
  FREE ENERGIE OF THE ION-ELECTRON SYSTEM (eV)
  ---------------------------------------------------
  free  energy   TOTEN  =      -399.94522190 eV
  energy  without entropy=     -399.89587888  energy(sigma->0) =     -399.92055039
 Edisp (eV)   -2.21070
  in kB      -0.13273    -0.37500    -0.17382     0.00000     0.00000     0.08644
  external pressure =       -0.23 kB  Pullay stress =        0.00 kB
 VOLUME and BASIS-vectors are now :
 -----------------------------------------------------------------------------
  energy-cutoff  :      600.00
  volume of cell :      514.99
      direct lattice vectors                 reciprocal lattice vectors
     0.000000000 -4.109648327 -0.000000000     0.000000000 -0.243329823  0.000000000
    -8.745577424 -0.000000000 -0.004710905    -0.114341848  0.000000000 -0.003081763
     0.386182076  0.000000000-14.328413960     0.000037593  0.000000000 -0.069790382
  length of vectors
     4.109648327  8.745578693 14.333617241     0.243329823  0.114383370  0.069790392

VASP's OUTCAR for Ho2I5, relaxed in r2SCAN+D4
  FREE ENERGIE OF THE ION-ELECTRON SYSTEM (eV)
  ---------------------------------------------------
  free  energy   TOTEN  =      -399.30961180 eV
  energy  without entropy=     -399.26010307  energy(sigma->0) =     -399.28485743
  Edisp (eV):   -1.54509
  in kB      -0.11200    -0.34098    -0.14575     0.00000     0.00000     0.10436
  external pressure =       -0.20 kB  Pullay stress =        0.00 kB
 VOLUME and BASIS-vectors are now :
 -----------------------------------------------------------------------------
  energy-cutoff  :      600.00
  volume of cell :      523.46
      direct lattice vectors                 reciprocal lattice vectors
     0.000000000 -4.117249483 -0.000000000     0.000000000 -0.242880594  0.000000000
    -8.826540729  0.000000000  0.025740676    -0.113304755  0.000000000 -0.003459012
     0.439772605 -0.000000000-14.405362748    -0.000202462  0.000000000 -0.069424773
  length of vectors
     4.117249483  8.826578263 14.412073961     0.242880594  0.113357542  0.069425068

VASP's OUTCAR for Ho2I5, relaxed in r2SCAN+rVV10
  FREE ENERGIE OF THE ION-ELECTRON SYSTEM (eV)
  ---------------------------------------------------
  free  energy   TOTEN  =      -394.66459055 eV
  energy  without entropy=     -394.61629329  energy(sigma->0) =     -394.64044192
  in kB       0.52126    -0.18040     0.07109    -0.00660    -0.10449    -0.00812
  external pressure =        0.14 kB  Pullay stress =        0.00 kB
 VOLUME and BASIS-vectors are now :
 -----------------------------------------------------------------------------
  energy-cutoff  :      600.00
  volume of cell :      513.57
      direct lattice vectors                 reciprocal lattice vectors
     4.104094032 -0.003738012 -0.003401553     0.243658740 -0.000237454 -0.000215245
     0.008610237  8.734086060  0.111553873     0.000102907  0.114515325 -0.001681623
     0.012863897  0.210418184 14.329866770     0.000057037 -0.000891525  0.069797359
  length of vectors
     4.104097144  8.734802671 14.331417338     0.243658951  0.114527718  0.069803076

VASP's OUTCAR for InI3 gas, relaxed in r2SCAN+D3(BJ)
  FREE ENERGIE OF THE ION-ELECTRON SYSTEM (eV)
  ---------------------------------------------------
  free  energy   TOTEN  =       -98.07587186 eV
  energy  without entropy=      -98.07587186  energy(sigma->0) =      -98.07587186
 Edisp (eV)   -0.05645
  in kB      -0.01406    -0.01178    -0.01328     0.00104    -0.00017     0.00148
  external pressure =       -0.01 kB  Pullay stress =        0.00 kB
 VOLUME and BASIS-vectors are now :
 -----------------------------------------------------------------------------
  energy-cutoff  :      600.00
  volume of cell :     3144.01
      direct lattice vectors                 reciprocal lattice vectors
    13.781680000  0.000000000 -0.000000000     0.072560094 -0.000000000 -0.000000000
     0.000000000 14.878630000  0.000000000    -0.000000000  0.067210489 -0.000000000
     0.000000000  0.000000000 15.332700000     0.000000000 -0.000000000  0.065220085
  length of vectors
    13.781680000 14.878630000 15.332700000     0.072560094  0.067210489  0.065220085

VASP's OUTCAR for InI3 gas, relaxed in r2SCAN+D4
  FREE ENERGIE OF THE ION-ELECTRON SYSTEM (eV)
  ---------------------------------------------------
  free  energy   TOTEN  =       -98.06485381 eV
  energy  without entropy=      -98.06485381  energy(sigma->0) =      -98.06485381
  Edisp (eV):   -0.04543
  in kB      -0.01375    -0.01166    -0.01316     0.00108    -0.00019     0.00155
  external pressure =       -0.01 kB  Pullay stress =        0.00 kB
 VOLUME and BASIS-vectors are now :
 -----------------------------------------------------------------------------
  energy-cutoff  :      600.00
  volume of cell :     3144.01
      direct lattice vectors                 reciprocal lattice vectors
    13.781680000  0.000000000  0.000000000     0.072560094 -0.000000000 -0.000000000
     0.000000000 14.878630000  0.000000000     0.000000000  0.067210489 -0.000000000
     0.000000000  0.000000000 15.332700000     0.000000000 -0.000000000  0.065220085
  length of vectors
    13.781680000 14.878630000 15.332700000     0.072560094  0.067210489  0.065220085

VASP's OUTCAR for InI3 gas, relaxed in r2SCAN+rVV10
  FREE ENERGIE OF THE ION-ELECTRON SYSTEM (eV)
  ---------------------------------------------------
  free  energy   TOTEN  =       -96.39086268 eV
  energy  without entropy=      -96.39086268  energy(sigma->0) =      -96.39086268
  in kB      -0.01665    -0.01554    -0.01719     0.00043    -0.00022     0.00039
  external pressure =       -0.02 kB  Pullay stress =        0.00 kB
 VOLUME and BASIS-vectors are now :
 -----------------------------------------------------------------------------
  energy-cutoff  :      600.00
  volume of cell :     3144.01
      direct lattice vectors                 reciprocal lattice vectors
    13.781680000 -0.000000000 -0.000000000     0.072560094 -0.000000000 -0.000000000
     0.000000000 14.878630000 -0.000000000     0.000000000  0.067210489  0.000000000
     0.000000000 -0.000000000 15.332700000     0.000000000  0.000000000  0.065220085
  length of vectors
    13.781680000 14.878630000 15.332700000     0.072560094  0.067210489  0.065220085

VASP's OUTCAR for I2 gas, relaxed in r2SCAN+D3(BJ)
  FREE ENERGIE OF THE ION-ELECTRON SYSTEM (eV)
  ---------------------------------------------------
  free  energy   TOTEN  =       -48.65979531 eV
  energy  without entropy=      -48.65979531  energy(sigma->0) =      -48.65979531
 Edisp (eV)   -0.01320
  in kB      -0.01302    -0.01532    -0.01463     0.00032    -0.00109     0.00018
  external pressure =       -0.01 kB  Pullay stress =        0.00 kB
 VOLUME and BASIS-vectors are now :
 -----------------------------------------------------------------------------
  energy-cutoff  :      600.00
  volume of cell :     2059.32
      direct lattice vectors                 reciprocal lattice vectors
    11.942440000  0.000000000  0.000000000     0.083734982 -0.000000000 -0.000000000
     0.000000000 12.970260000  0.000000000     0.000000000  0.077099457 -0.000000000
     0.000000000  0.000000000 13.294800000     0.000000000 -0.000000000  0.075217378
  length of vectors
    11.942440000 12.970260000 13.294800000     0.083734982  0.077099457  0.075217378

VASP's OUTCAR for I2 gas, relaxed in r2SCAN+D4
  FREE ENERGIE OF THE ION-ELECTRON SYSTEM (eV)
  ---------------------------------------------------
  free  energy   TOTEN  =       -48.65738174 eV
  energy  without entropy=      -48.65738174  energy(sigma->0) =      -48.65738174
  Edisp (eV):   -0.01078
  in kB      -0.01262    -0.01514    -0.01441     0.00031    -0.00112     0.00018
  external pressure =       -0.01 kB  Pullay stress =        0.00 kB
 VOLUME and BASIS-vectors are now :
 -----------------------------------------------------------------------------
  energy-cutoff  :      600.00
  volume of cell :     2059.32
      direct lattice vectors                 reciprocal lattice vectors
    11.942440000  0.000000000  0.000000000     0.083734982 -0.000000000 -0.000000000
     0.000000000 12.970260000  0.000000000     0.000000000  0.077099457 -0.000000000
     0.000000000  0.000000000 13.294800000     0.000000000 -0.000000000  0.075217378
  length of vectors
    11.942440000 12.970260000 13.294800000     0.083734982  0.077099457  0.075217378

VASP's OUTCAR for I2 gas, relaxed in r2SCAN+rVV10
  FREE ENERGIE OF THE ION-ELECTRON SYSTEM (eV)
  ---------------------------------------------------
  free  energy   TOTEN  =       -47.90331925 eV
  energy  without entropy=      -47.90331925  energy(sigma->0) =      -47.90331925
  in kB      -0.01073     0.00276    -0.00120    -0.00549     0.01418    -0.00481
  external pressure =       -0.00 kB  Pullay stress =        0.00 kB
 VOLUME and BASIS-vectors are now :
 -----------------------------------------------------------------------------
  energy-cutoff  :      600.00
  volume of cell :     2059.32
      direct lattice vectors                 reciprocal lattice vectors
    11.942440000  0.000000000  0.000000000     0.083734982 -0.000000000 -0.000000000
     0.000000000 12.970260000  0.000000000     0.000000000  0.077099457 -0.000000000
     0.000000000  0.000000000 13.294800000     0.000000000 -0.000000000  0.075217378
  length of vectors
    11.942440000 12.970260000 13.294800000     0.083734982  0.077099457  0.075217378
